# A search for the first reaction for S3: TlPd2Cl5

Its self-consistent runs, the preliminary ones and those for corrections included. Energies and band edges depend on the cutoff and k-points, and different programs and functionals share no zero
| Program | Functional | Cutoff (eV) | Cell | Å³/atom | k-points | Energy (eV) | Pressure (GPa) | Largest force (eV/Å) |
| --- | --- | --- | --- | --- | --- | --- | --- | --- |
| VASP | r2scan+rvv10 (spin) | 500 | Pd2Cl4 | 23.257 | 14 | −69.23004 |  | 0.0046 |
| VASP | r2scan+rvv10 | 600 | Pd2Cl4 | 21.706 | 14 | −69.29580 | −0.017 | 0.0032 |
| VASP | r2scan+rvv10 | 600 | Pd2Cl4 | 21.706 | 64 | −69.29589 | 0.092 | 0.0048 |
| VASP | r2scan+rvv10 | 600 | Pd2Cl4 | 21.706 | 52 | −69.29586 | 0.091 | 0.0048 |
| VASP | r2scan+rvv10 (spin) | 500 | Tl1Pd1Cl3 | 23.754 | 8 | −95.52814 |  | 0.0000 |
| VASP | r2scan+rvv10 | 600 | Tl1Pd1Cl3 | 23.282 | 8 | −95.55498 | 0.111 | 0.0000 |
| VASP | r2scan+rvv10 (spin) | 500 | Tl1Pd1Cl3 | 23.282 | 10 | −95.50391 |  | 0.0000 |
| VASP | r2scan+rvv10 | 500 | Tl1Pd1Cl3 | 23.282 | 10 | −95.50262 |  | 0.0000 |
| VASP | r2scan+rvv10 | 600 | Tl1Pd1Cl3 | 23.282 | 28 | −95.51882 | 0.284 | 0.0000 |
| VASP | r2scan+rvv10 (spin) | 500 | Pd1Pt1 | 15.105 | 28 | −72.16239 |  | 0.0000 |
| VASP | r2scan+rvv10 (spin) | 600 | Pd1Pt1 | 14.932 | 88 | −72.21460 | −0.067 | 0.0000 |
| VASP | r2scan+rvv10 | 500 | Pd1Pt1 | 14.932 | 144 | −72.19272 |  | 0.0000 |
| VASP | r2scan+rvv10 (spin) | 500 | Pd1Pt1 | 14.932 | 144 | −72.19368 |  | 0.0000 |
| VASP | r2scan+rvv10 (spin) | 500 | Pd1Pt1 | 14.932 | 144 | −72.19243 |  | 0.0000 |
| VASP | r2scan+rvv10 (spin) | 500 | Pd2Pt2 | 14.932 | 200 | −144.38550 |  | 0.0000 |
| VASP | r2scan+rvv10 (spin) | 600 | Pd1Pt1 | 14.932 | 396 | −72.21194 | −0.415 | 0.0000 |
| VASP | r2scan+rvv10 (spin) | 600 | Pd1Pt1 | 14.932 | 396 | −72.21195 | −0.419 | 0.0000 |
| VASP | r2scan+rvv10 (spin) | 500 | Tl2Pt1Cl6 | 26.394 | 4 | −199.93711 |  | 0.0688 |
| VASP | r2scan+rvv10 | 600 | Tl2Pt1Cl6 | 25.348 | 3 | −199.98283 | −0.010 | 0.0009 |
| VASP | r2scan+rvv10 | 600 | Tl2Pt1Cl6 | 25.348 | 10 | −199.98346 | 0.065 | 0.0054 |
| VASP | r2scan+rvv10 (spin) | 500 | Pd1Pt7 | 15.343 | 8 | −378.32560 |  | 0.0000 |
| VASP | r2scan+rvv10 (spin) | 600 | Pd1Pt7 | 15.082 | 8 | −378.40745 | −0.065 | 0.0000 |
| VASP | r2scan+rvv10 | 500 | Pd1Pt7 | 15.082 | 16 | −378.62317 |  | 0.0000 |
| VASP | r2scan+rvv10 (spin) | 500 | Pd1Pt7 | 15.082 | 16 | −378.63457 |  | 0.0000 |
| VASP | r2scan+rvv10 (spin) | 500 | Pd1Pt7 | 15.082 | 16 | −378.63456 |  | 0.0000 |
| VASP | r2scan+rvv10 (spin) | 500 | Pd1Pt7 | 15.082 | 16 | −378.63460 |  | 0.0000 |
| VASP | r2scan+rvv10 (spin) | 500 | Pd1Pt7 | 15.082 | 30 | −378.63460 |  | 0.0000 |
| VASP | r2scan+rvv10 (spin) | 500 | Pd1Pt7 | 15.082 | 16 | −378.63459 |  | 0.0000 |
| VASP | r2scan+rvv10 (spin) | 500 | Pd1Pt7 | 15.082 | 16 | −378.63455 |  | 0.0000 |
| VASP | r2scan+rvv10 (spin) | 600 | Pd1Pt7 | 15.082 | 20 | −378.68766 | −0.232 | 0.0000 |
| VASP | r2scan+rvv10 (spin) | 600 | Pd1Pt7 | 15.082 | 20 | −378.68766 | −0.233 | 0.0000 |
| VASP | r2scan+rvv10 (spin) | 500 | Pd3Pt5 | 15.218 | 10 | −318.57454 |  | 0.0000 |
| VASP | r2scan+rvv10 (spin) | 600 | Pd3Pt5 | 15.020 | 13 | −318.50517 | 0.162 | 0.0000 |
| VASP | r2scan+rvv10 | 500 | Pd3Pt5 | 15.020 | 32 | −318.80806 |  | 0.0000 |
| VASP | r2scan+rvv10 (spin) | 500 | Pd3Pt5 | 15.020 | 32 | −318.82586 |  | 0.0000 |
| VASP | r2scan+rvv10 (spin) | 500 | Pd3Pt5 | 15.020 | 32 | −318.82591 |  | 0.0000 |
| VASP | r2scan+rvv10 (spin) | 500 | Pd3Pt5 | 15.020 | 32 | −318.82583 |  | 0.0000 |
| VASP | r2scan+rvv10 (spin) | 500 | Pd3Pt5 | 15.020 | 32 | −318.82588 |  | 0.0000 |
| VASP | r2scan+rvv10 (spin) | 500 | Pd3Pt5 | 15.020 | 32 | −318.82585 |  | 0.0000 |
| VASP | r2scan+rvv10 (spin) | 500 | Pd3Pt5 | 15.020 | 32 | −318.81097 |  | 0.0000 |
| VASP | r2scan+rvv10 (spin) | 500 | Pd3Pt5 | 15.020 | 32 | −318.82594 |  | 0.0000 |
| VASP | r2scan+rvv10 (spin) | 500 | Pd3Pt5 | 15.020 | 32 | −318.82580 |  | 0.0000 |
| VASP | r2scan+rvv10 (spin) | 500 | Pd6Pt10 | 15.020 | 16 | −637.61787 |  | 0.0001 |
| VASP | r2scan+rvv10 (spin) | 600 | Pd3Pt5 | 15.020 | 44 | −318.82671 | −0.805 | 0.0000 |
| VASP | r2scan+rvv10 (spin) | 600 | Pd3Pt5 | 15.020 | 44 | −318.82677 | −0.807 | 0.0000 |
| VASP | r2scan+rvv10 (spin) | 500 | Tl16Pd12Cl40 | 27.310 | 3 | −1389.15850 |  | 0.1793 |
| VASP | r2scan+rvv10 | 600 | Tl16Pd12Cl40 | 25.512 | 2 | −1390.01121 | 0.010 | 0.0052 |
| VASP | r2scan+rvv10 | 600 | Tl16Pd12Cl40 | 25.512 | 6 | −1390.00378 | 0.063 | 0.0075 |
